# Excerpts of the DFT runs: Fe5Pd4O2F14

Calculated with VASP (r²SCAN+rVV10).

The nominal charges in Fe5Pd4O2F14 are Fe +2, Pd +2, O -2 and F -1.

VASP's OSZICAR for state S1:
       N       E                     dE             d eps       ncg     rms          rms(c)
DAV:   1     0.193208320564E+05    0.19321E+05   -0.21372E+05 84863   0.348E+03
DAV:   2     0.546064153686E+04   -0.13860E+05   -0.12834E+05 76656   0.136E+03
DAV:   3     0.778337526797E+03   -0.46823E+04   -0.43197E+04114740   0.103E+03
DAV:   4    -0.358356263945E+03   -0.11367E+04   -0.10289E+04128580   0.659E+02
DAV:   5    -0.678760490834E+03   -0.32040E+03   -0.27943E+03124403   0.472E+02
DAV:   6    -0.785061599200E+03   -0.10630E+03   -0.99785E+02133952   0.243E+02    0.131E+02
DAV:   7    -0.524499115628E+03    0.26056E+03   -0.49521E+02132168   0.214E+02    0.634E+01
DAV:   8    -0.518554533083E+03    0.59446E+01   -0.19270E+02132880   0.153E+02    0.525E+01
DAV:   9    -0.519157881486E+03   -0.60335E+00   -0.51299E+01132952   0.811E+01    0.413E+01
DAV:  10    -0.519889920488E+03   -0.73204E+00   -0.14651E+01132776   0.451E+01    0.391E+01
DAV:  11    -0.520880290620E+03   -0.99037E+00   -0.43210E+00126868   0.414E+01    0.379E+01
DAV:  12    -0.520549151545E+03    0.33114E+00   -0.42055E+00121504   0.347E+01    0.266E+01
DAV:  13    -0.519796738026E+03    0.75241E+00   -0.60495E+00104532   0.566E+01    0.133E+01
DAV:  14    -0.519415234082E+03    0.38150E+00   -0.20788E+00113104   0.254E+01    0.419E+00
DAV:  15    -0.519549949974E+03   -0.13472E+00   -0.84221E-01131634   0.874E+00    0.408E+00
DAV:  16    -0.519611039007E+03   -0.61089E-01   -0.11263E-01127856   0.445E+00    0.343E+00
DAV:  17    -0.519666564422E+03   -0.55525E-01   -0.96158E-02129252   0.642E+00    0.233E+00
DAV:  18    -0.519670970045E+03   -0.44056E-02   -0.10820E-01130032   0.684E+00    0.100E+00
DAV:  19    -0.519677456094E+03   -0.64860E-02   -0.33587E-02127723   0.214E+00    0.738E-01
DAV:  20    -0.519678683865E+03   -0.12278E-02   -0.58306E-03133304   0.110E+00    0.512E-01
DAV:  21    -0.519678898232E+03   -0.21437E-03   -0.37074E-03130884   0.962E-01    0.272E-01
DAV:  22    -0.519679361336E+03   -0.46310E-03   -0.16172E-03127048   0.474E-01    0.172E-01
DAV:  23    -0.519679547943E+03   -0.18661E-03   -0.44876E-04120096   0.214E-01    0.135E-01
DAV:  24    -0.519679792808E+03   -0.24487E-03   -0.22297E-04 80272   0.337E-01    0.833E-02
DAV:  25    -0.519679879748E+03   -0.86940E-04   -0.24435E-04 91128   0.201E-01    0.443E-02
DAV:  26    -0.519679864571E+03    0.15177E-04   -0.72298E-05 62800   0.119E-01    0.231E-02
DAV:  27    -0.519679890335E+03   -0.25763E-04   -0.17553E-05 46092   0.732E-02    0.182E-02
DAV:  28    -0.519679904767E+03   -0.14433E-04   -0.17529E-05 43696   0.692E-02
   1 F= -.51967990E+03 E0= -.51964904E+03  d E =-.617205E-01  mag=    47.4265

VASP's OUTCAR for state S1, positions and forces, with the atoms in the order O O O O F F F F F F F F F F F F F F F F F F F F F F F F F F F F Fe Fe Fe Fe Fe Fe Fe Fe Fe Fe Pd Pd Pd Pd Pd Pd Pd Pd:
 POSITION                                       TOTAL-FORCE (eV/Angst)
 -----------------------------------------------------------------------------------
      3.84767      0.35051     18.65828        -0.010710     -0.007673     -0.006071
      6.83428      2.42141      7.90624         0.010710      0.007673      0.006071
      5.43695     -0.35051      5.37602        -0.010710      0.007673     -0.006071
      5.24500      3.12243     21.18850         0.010710     -0.007673      0.006071
      6.76660      1.69119     13.73991        -0.001565     -0.009188     -0.002376
      1.55957     -0.56642      0.99035        -0.005688      0.000072     -0.004062
      3.90778     -1.77585      1.54380         0.001870      0.000108     -0.002787
      5.93405      2.24402     23.68365         0.018121      0.003646      0.001544
      6.09149     -0.56642     12.29191         0.005688      0.000072      0.004062
      7.77879      2.24402     16.16313        -0.018121      0.003646     -0.001544
      6.76507     -1.21879      2.55168         0.001940     -0.032049     -0.011898
      8.25347      3.64176     22.98120         0.003898     -0.002464     -0.003694
      8.36345      0.99607     11.73846        -0.001870      0.000108      0.002787
      4.59046      3.33834     14.27261        -0.005688     -0.000072     -0.004062
      2.90316      0.52790     10.40139         0.018121     -0.003646      0.001544
      5.45937      3.64176     16.86557        -0.003898     -0.002464      0.003694
      2.42848     -0.86984      3.58331        -0.003898      0.002464      0.003694
      7.16412      0.32839     21.89145        -0.015786      0.000118     -0.004295
      5.50617      1.55313     10.73058        -0.001940     -0.032049      0.011898
      3.73571      1.08073      0.45765        -0.001565      0.009188     -0.002376
      2.31850      1.77585     14.82606         0.001870     -0.000108     -0.002787
      6.77417      4.54777     25.02072        -0.001870     -0.000108      0.002787
      6.94624      1.69119     26.10686         0.001565     -0.009188      0.002376
      4.13323      2.44352      8.60919        -0.015786     -0.000118     -0.004295
      9.12238      3.33834     25.57417         0.005688     -0.000072      0.004062
      3.91535      1.08073     12.82461         0.001565      0.009188      0.002376
      5.22258     -0.86984      9.69894         0.003898      0.002464     -0.003694
      6.54872      0.32839     17.95533         0.015786      0.000118      0.004295
      3.91688      3.99071     24.01284        -0.001940      0.032049      0.011898
      4.74790      0.52790      2.88087        -0.018121     -0.003646     -0.001544
      3.51783      2.44352      4.67307         0.015786     -0.000118      0.004295
      5.17578      1.21879     15.83394         0.001940      0.032049     -0.011898
      5.87177      2.89820      9.47235         0.000631      0.010457      0.001457
      4.81018     -0.12628     17.09217        -0.000631     -0.010457     -0.001457
      4.28249      2.64564     22.75461         0.000631     -0.010457      0.001457
      6.39946      0.12628      3.80991        -0.000631      0.010457     -0.001457
      4.49338     -0.01917     11.34892        -0.008660      0.007376     -0.015405
      0.00000      0.00000      0.00000         0.000000     -0.000000     -0.000000
      7.52427      2.79109     24.63118        -0.008660     -0.007376     -0.015405
      6.18857      2.79109     15.21560         0.008660     -0.007376      0.015405
      3.03089      2.77192     13.28226         0.000000     -0.000000     -0.000000
      3.15768     -0.01917      1.93334         0.008660      0.007376      0.015405
      4.55306      1.74733     19.90012         0.003904      0.001497      0.010934
      1.52217      1.02458      6.61786         0.003904     -0.001497      0.010934
      9.15978      1.74733     19.94666        -0.003904      0.001497     -0.010934
      6.12889      1.02458      6.66440        -0.003904     -0.001497     -0.010934
      6.85642      3.12334     19.92339         0.000000     -0.007623      0.000000
      3.82553      2.43147      6.64113         0.000000      0.001176     -0.000000
      3.82553     -0.35142      6.64113         0.000000      0.007623     -0.000000
      6.85642      0.34045     19.92339         0.000000     -0.001176     -0.000000
 -----------------------------------------------------------------------------------
    total drift:                                0.000000     -0.000000      0.000000
